# Phonons of LiBr in DFT: Na8Li7Ga7Cu8Br30

Calculated with VASP (r²SCAN+rVV10) and phonopy.

## The displacements

| Run | Atom | Displacement (Å) | Energy above the undisplaced cell (meV) | Restoring force over displacement (eV/Å²) | Electronic steps |
| --- | --- | --- | --- | --- | --- |
| 1 | Li 1 | 0.0107 0.0053 −0.0160 | 0.55 | 1.426 | 17 |
| 2 | Br 21 | 0.0107 0.0053 −0.0160 | 0.86 | 2.877 | 17 |
| 3 | Li 1 | −0.0107 −0.0053 0.0160 | 0.54 | 1.286 | 14 |
| 4 | Br 21 | −0.0107 −0.0053 0.0160 | 0.85 | 2.873 | 15 |

## The run that the report quotes

```
DAV:  11    -0.412206604504E+03   -0.10021E-03   -0.45682E-06   296   0.140E-02    0.254E-02
DAV:  12    -0.412206678502E+03   -0.73997E-04   -0.18942E-05   288   0.123E-02    0.259E-02
DAV:  13    -0.412206671225E+03    0.72772E-05   -0.23596E-06   248   0.496E-03    0.153E-02
DAV:  14    -0.412206659100E+03    0.12125E-04   -0.61310E-07   184   0.395E-03    0.501E-03
DAV:  15    -0.412206660320E+03   -0.12198E-05   -0.16647E-07   184   0.253E-03    0.453E-03
DAV:  16    -0.412206657411E+03    0.29087E-05   -0.10988E-07   184   0.155E-03    0.251E-03
DAV:  17    -0.412206657022E+03    0.38839E-06   -0.26393E-08   184   0.123E-03
   1 F= -.41220666E+03 E0= -.41220666E+03  d E =-.703505E-11
```

```
  FREE ENERGIE OF THE ION-ELECTRON SYSTEM (eV)
  ---------------------------------------------------
  free  energy   TOTEN  =      -412.20665702 eV

  energy  without entropy=     -412.20665702  energy(sigma->0) =     -412.20665702
 POSITION                                       TOTAL-FORCE (eV/Angst)
 -----------------------------------------------------------------------------------
      8.16847      5.44564     -5.44564         0.000603     -0.005599     -0.003660
      8.16847      8.16847     -2.72282        -0.000716      0.002006     -0.002681
      8.16847     -5.44564     -5.44564        -0.000661     -0.004219      0.006630
      8.16847     -2.72282     -2.72282         0.000455      0.004231      0.002520
      8.16847      0.00000     -0.00000         0.003306      0.000532     -0.001688
      8.16847     -2.72282     -8.16847        -0.000398     -0.003681     -0.002794
      5.44564     -2.72282     -5.44564        -0.000031     -0.002015     -0.000114
      5.44564     -0.00000     -2.72282        -0.000952     -0.004986     -0.002302
      5.44564      2.72282     -0.00000        -0.001043      0.003874     -0.004578
     10.89129      8.16847     -5.44564         0.001329     -0.000824      0.003015
      5.44564      2.72282     -5.44564         0.001256      0.005824     -0.003069
      5.44564      5.44564     -2.72282        -0.000038     -0.000073      0.001201
      8.16847      0.00000     -5.44564         0.000714      0.002850     -0.004628
      8.16847      2.72282     -2.72282         0.000781     -0.003351      0.004708
      8.16847      5.44564     -0.00000        -0.000540      0.006182      0.003376
     10.89129     -0.00000     -2.72282         0.001333     -0.003920     -0.010093
      5.44564     -5.44564     -2.72282         0.001242      0.005451     -0.006283
     10.89129     -0.00000     -8.16847        -0.000970     -0.002335      0.004758
      2.72282      0.00000     -0.00000         0.003609      0.000513     -0.001639
     10.89129      2.72282     -5.44564        -0.001064      0.004865      0.003890
      0.01069      0.00535     -0.01604        -0.032271     -0.015110      0.045216
     10.89129     -2.72282     -8.16847         0.000394     -0.003193     -0.002718
     10.89129      0.00000     -5.44564         0.000161      0.000018     -0.000793
     10.89129      2.72282     -2.72282         0.000355      0.006380     -0.006418
      5.44564     -2.72282     -2.72282         0.000141     -0.000028      0.000103
      5.44564      0.00000     -0.00000         0.001139     -0.000222      0.000544
      8.16847      2.72282     -5.44564        -0.002665     -0.000565     -0.000744
      8.16847      5.44564     -2.72282         0.000000      0.000070     -0.000351
      2.72282     -0.00000     -2.72282         0.007962      0.000121     -0.007603
      2.72282      2.72282     -0.00000         0.004125      0.004602      0.001441
     13.61411     -0.00000     -8.16847         0.004026      0.004516      0.000966
     13.61411      2.72282     -5.44564         0.007622     -0.000249     -0.007408
     10.89129      5.44564     -5.44564         0.000177      0.000380      0.000170
      5.44564      0.00000     -5.44564         0.000410      0.006193     -0.005825
      5.44564      2.72282     -2.72282         0.000159      0.000028     -0.001206
      8.16847     -2.72282     -5.44564         0.000022      0.000067     -0.000359
      8.16847     -0.00000     -2.72282        -0.002557     -0.000170     -0.000589
      8.16847      2.72282     -0.00000         0.001138     -0.002295      0.001117
      5.44564      5.44564     -0.00000         0.000372     -0.003613     -0.002798
      8.16847     -0.00000     -8.16847         0.001074     -0.002256      0.000682
 -----------------------------------------------------------------------------------
    total drift:                                0.000145      0.002860     -0.003227
```

## Frequencies at the wave vectors that the supercell holds, in THz

(0.100, −0.350, −0.050): 2.20 2.40 3.60 5.88 5.94 10.05

(0.200, 0.300, −0.100): 2.28 2.40 3.42 5.76 5.82 8.35

(0.000, −0.500, 0.500): 2.31 2.31 3.60 5.79 5.79 6.31

(0.200, −0.200, 0.400): 2.77 3.01 3.48 5.99 6.05 7.67

(−0.500, 0.250, −0.250): 3.14 3.21 3.21 6.16 6.16 7.12

Further known sources of error: the PAW files or their frozen cores; the phonons' missing dipole–dipole term.
